# A comparison of methods: SiMo3H22

The nominal charges in SiMo3H22 are Si +4, Mo +6 and H -1.

VASP's OUTCAR for polymorph S5, relaxed in r2SCAN+D3(BJ)
  FREE ENERGIE OF THE ION-ELECTRON SYSTEM (eV)
  ---------------------------------------------------
  free  energy   TOTEN  =      -332.74475051 eV
  energy  without entropy=     -332.71476795  energy(sigma->0) =     -332.72975923
 Edisp (eV)   -2.64096
  in kB      -4.73820    -4.55702    -4.66032     0.00834    -0.01345    -0.01381
  external pressure =       -4.65 kB  Pullay stress =        0.00 kB
 VOLUME and BASIS-vectors are now :
 -----------------------------------------------------------------------------
  energy-cutoff  :      600.00
  volume of cell :      579.18
      direct lattice vectors                 reciprocal lattice vectors
     2.926216910 -0.000087139 -0.000231593     0.341737994 -0.000088350 -0.002143933
     0.001295836  5.036245032 -0.000987943     0.000005345  0.198559224 -0.007174163
     0.246924584  1.419970544 39.300689582     0.000002014  0.000004991  0.025444653
  length of vectors
     2.926216920  5.036245296 39.327108840     0.341744730  0.198688787  0.025444654

VASP's OUTCAR for polymorph S5, relaxed in r2SCAN+D4
  FREE ENERGIE OF THE ION-ELECTRON SYSTEM (eV)
  ---------------------------------------------------
  free  energy   TOTEN  =      -332.24675483 eV
  energy  without entropy=     -332.21654628  energy(sigma->0) =     -332.23165056
  Edisp (eV):   -2.12664
  in kB      -4.50281    -4.39977    -4.64281     0.01022    -0.00573    -0.01970
  external pressure =       -4.52 kB  Pullay stress =        0.00 kB
 VOLUME and BASIS-vectors are now :
 -----------------------------------------------------------------------------
  energy-cutoff  :      600.00
  volume of cell :      588.30
      direct lattice vectors                 reciprocal lattice vectors
     2.930953291 -0.000181466 -0.000413583     0.341185674 -0.000092641 -0.001715244
     0.001367622  5.044466731 -0.000414436     0.000011290  0.198236434 -0.006972388
     0.200414933  1.399475058 39.789695648     0.000003546  0.000002064  0.025132044
  length of vectors
     2.930953326  5.044466933 39.814803483     0.341189998  0.198359013  0.025132045

VASP's OUTCAR for polymorph S5, relaxed in r2SCAN+rVV10
  FREE ENERGIE OF THE ION-ELECTRON SYSTEM (eV)
  ---------------------------------------------------
  free  energy   TOTEN  =      -326.93915931 eV
  energy  without entropy=     -326.90905483  energy(sigma->0) =     -326.92410707
  in kB      -4.62442    -4.34986    -4.63745     0.02411    -0.00973    -0.01205
  external pressure =       -4.54 kB  Pullay stress =        0.00 kB
 VOLUME and BASIS-vectors are now :
 -----------------------------------------------------------------------------
  energy-cutoff  :      600.00
  volume of cell :      581.33
      direct lattice vectors                 reciprocal lattice vectors
     2.932587796 -0.000373065  0.000011027     0.340995753 -0.000104573 -0.002148499
     0.001540763  5.044634561 -0.000994494     0.000025245  0.198228971 -0.007282482
     0.248026062  1.443570482 39.294808405    -0.000000095  0.000005017  0.025448471
  length of vectors
     2.932587820  5.044634895 39.322097861     0.341002538  0.198362699  0.025448471

VASP's OUTCAR for polymorph S2, relaxed in r2SCAN+D3(BJ)
  FREE ENERGIE OF THE ION-ELECTRON SYSTEM (eV)
  ---------------------------------------------------
  free  energy   TOTEN  =      -332.77187877 eV
  energy  without entropy=     -332.74175916  energy(sigma->0) =     -332.75681896
 Edisp (eV)   -2.64209
  in kB      -2.76715    -5.58063    -4.99485     0.01462    -0.00750     0.00134
  external pressure =       -4.45 kB  Pullay stress =        0.00 kB
 VOLUME and BASIS-vectors are now :
 -----------------------------------------------------------------------------
  energy-cutoff  :      600.00
  volume of cell :      584.83
      direct lattice vectors                 reciprocal lattice vectors
     2.937415657 -0.000009849 -0.000335946     0.340435954  0.000013388  0.005658875
    -0.000188853  5.034554851 -0.000549245     0.000000915  0.198627530  0.002176569
    -0.657337197 -0.433345991 39.546203037     0.000002892  0.000002759  0.025286956
  length of vectors
     2.937415676  5.034554885 39.554039687     0.340482983  0.198639455  0.025286956

VASP's OUTCAR for polymorph S2, relaxed in r2SCAN+D4
  FREE ENERGIE OF THE ION-ELECTRON SYSTEM (eV)
  ---------------------------------------------------
  free  energy   TOTEN  =      -332.27366542 eV
  energy  without entropy=     -332.24363431  energy(sigma->0) =     -332.25864987
  Edisp (eV):   -2.12867
  in kB      -2.82854    -5.70045    -4.98550     0.01999    -0.00020    -0.00138
  external pressure =       -4.50 kB  Pullay stress =        0.00 kB
 VOLUME and BASIS-vectors are now :
 -----------------------------------------------------------------------------
  energy-cutoff  :      600.00
  volume of cell :      591.30
      direct lattice vectors                 reciprocal lattice vectors
     2.942626641 -0.000064514  0.000010719     0.339832423  0.000019343  0.005578155
    -0.000282367  5.044541428 -0.000290388     0.000004338  0.198234198  0.002150639
    -0.653828006 -0.432144260 39.834017104    -0.000000091  0.000001445  0.025104186
  length of vectors
     2.942626641  5.044541444 39.841726348     0.339878202  0.198245864  0.025104186

VASP's OUTCAR for polymorph S2, relaxed in r2SCAN+rVV10
  FREE ENERGIE OF THE ION-ELECTRON SYSTEM (eV)
  ---------------------------------------------------
  free  energy   TOTEN  =      -326.96920463 eV
  energy  without entropy=     -326.94124547  energy(sigma->0) =     -326.95522505
  in kB      -4.37300    -4.28654    -4.63871     0.00411     0.00336    -0.00385
  external pressure =       -4.43 kB  Pullay stress =        0.00 kB
 VOLUME and BASIS-vectors are now :
 -----------------------------------------------------------------------------
  energy-cutoff  :      600.00
  volume of cell :      589.52
      direct lattice vectors                 reciprocal lattice vectors
     2.951958799 -0.000075339 -0.000088115     0.338757948  0.000004033 -0.005611731
    -0.000045082  5.033425439  0.000895730     0.000005007  0.198672237 -0.002112413
     0.657249161  0.421842834 39.675831208     0.000000752 -0.000004485  0.025204296
  length of vectors
     2.951958802  5.033425519 39.683516854     0.338804426  0.198683467  0.025204297

VASP's OUTCAR for polymorph S4, relaxed in r2SCAN+D3(BJ)
  FREE ENERGIE OF THE ION-ELECTRON SYSTEM (eV)
  ---------------------------------------------------
  free  energy   TOTEN  =      -332.76553916 eV
  energy  without entropy=     -332.73569171  energy(sigma->0) =     -332.75061544
 Edisp (eV)   -2.66086
  in kB      -4.86173    -4.64425    -4.71489     0.02886     0.00061    -0.01571
  external pressure =       -4.74 kB  Pullay stress =        0.00 kB
 VOLUME and BASIS-vectors are now :
 -----------------------------------------------------------------------------
  energy-cutoff  :      600.00
  volume of cell :      562.71
      direct lattice vectors                 reciprocal lattice vectors
     2.925296702 -0.000049332 -0.000392443     0.341847272  0.000072662  0.011958786
    -0.001071163  5.039083344  0.000002046     0.000003447  0.198448792  0.000745032
    -1.335408306 -0.143293081 38.174116334     0.000003514 -0.000000010  0.026195883
  length of vectors
     2.925296728  5.039083457 38.197735615     0.342056392  0.198450191  0.026195883

VASP's OUTCAR for polymorph S4, relaxed in r2SCAN+D4
  FREE ENERGIE OF THE ION-ELECTRON SYSTEM (eV)
  ---------------------------------------------------
  free  energy   TOTEN  =      -332.26221066 eV
  energy  without entropy=     -332.23196921  energy(sigma->0) =     -332.24708993
  Edisp (eV):   -2.14204
  in kB      -4.82519    -4.66802    -4.76077     0.02130    -0.00987    -0.01634
  external pressure =       -4.75 kB  Pullay stress =        0.00 kB
 VOLUME and BASIS-vectors are now :
 -----------------------------------------------------------------------------
  energy-cutoff  :      600.00
  volume of cell :      569.73
      direct lattice vectors                 reciprocal lattice vectors
     2.930642985 -0.000014488 -0.000716259     0.341224958  0.000084874  0.011904644
    -0.001239733  5.047806934 -0.000453626     0.000001168  0.198105903  0.000771035
    -1.343612945 -0.149887034 38.513289879     0.000006346  0.000002335  0.025965294
  length of vectors
     2.930643072  5.047807107 38.537011550     0.341432569  0.198107404  0.025965294

VASP's OUTCAR for polymorph S4, relaxed in r2SCAN+rVV10
  FREE ENERGIE OF THE ION-ELECTRON SYSTEM (eV)
  ---------------------------------------------------
  free  energy   TOTEN  =      -326.96098734 eV
  energy  without entropy=     -326.93105513  energy(sigma->0) =     -326.94602124
  in kB      -4.60015    -4.35624    -4.70095    -0.00362     0.01445    -0.02092
  external pressure =       -4.55 kB  Pullay stress =        0.00 kB
 VOLUME and BASIS-vectors are now :
 -----------------------------------------------------------------------------
  energy-cutoff  :      600.00
  volume of cell :      565.50
      direct lattice vectors                 reciprocal lattice vectors
     2.930946853  0.000119935 -0.000118697     0.341187149  0.000058178  0.011863662
    -0.000871349  5.047016538  0.000309171    -0.000008074  0.198136806  0.000836851
    -1.329263114 -0.161518568 38.229080809     0.000001059 -0.000001602  0.026158127
  length of vectors
     2.930946858  5.047016623 38.252524729     0.341393352  0.198138573  0.026158127

VASP's OUTCAR for polymorph S41, relaxed in r2SCAN+D3(BJ)
  FREE ENERGIE OF THE ION-ELECTRON SYSTEM (eV)
  ---------------------------------------------------
  free  energy   TOTEN  =      -332.35698517 eV
  energy  without entropy=     -332.34078543  energy(sigma->0) =     -332.34888530
 Edisp (eV)   -2.48945
  in kB      -2.30211    -2.29945    -6.01624     0.03772    -0.04821     0.06195
  external pressure =       -3.54 kB  Pullay stress =        0.00 kB
 VOLUME and BASIS-vectors are now :
 -----------------------------------------------------------------------------
  energy-cutoff  :      600.00
  volume of cell :      656.27
      direct lattice vectors                 reciprocal lattice vectors
     4.052896295 -0.000358695  0.002831947     0.246728786  0.000038468  0.011946678
    -0.000763911  4.053472149  0.002724497     0.000014381  0.246694912  0.010665236
    -1.933866122 -1.726797551 39.944732600    -0.000017493 -0.000016829  0.025033015
  length of vectors
     4.052897300  4.053473137 40.028781276     0.247017850  0.246925347  0.025033027

VASP's OUTCAR for polymorph S41, relaxed in r2SCAN+D4
  FREE ENERGIE OF THE ION-ELECTRON SYSTEM (eV)
  ---------------------------------------------------
  free  energy   TOTEN  =      -331.85466733 eV
  energy  without entropy=     -331.84056989  energy(sigma->0) =     -331.84761861
  Edisp (eV):   -1.95452
  in kB      -3.29822    -3.26983    -4.62572     0.01023    -0.02089    -0.01919
  external pressure =       -3.73 kB  Pullay stress =        0.00 kB
 VOLUME and BASIS-vectors are now :
 -----------------------------------------------------------------------------
  energy-cutoff  :      600.00
  volume of cell :      673.13
      direct lattice vectors                 reciprocal lattice vectors
     4.076866683 -0.000270572 -0.000227772     0.245287055  0.000053576  0.011451256
    -0.000891139  4.076829106  0.000014476     0.000016840  0.245288641  0.010032994
    -1.890366862 -1.656417473 40.499598306     0.000001380 -0.000000087  0.024691664
  length of vectors
     4.076866699  4.076829203 40.577514323     0.245554217  0.245493744  0.024691664

VASP's OUTCAR for polymorph S41, relaxed in r2SCAN+rVV10
  FREE ENERGIE OF THE ION-ELECTRON SYSTEM (eV)
  ---------------------------------------------------
  free  energy   TOTEN  =      -326.55047360 eV
  energy  without entropy=     -326.53420617  energy(sigma->0) =     -326.54233988
  in kB      -2.48263    -2.46047    -6.50368    -0.02373    -0.08034     0.03903
  external pressure =       -3.82 kB  Pullay stress =        0.00 kB
 VOLUME and BASIS-vectors are now :
 -----------------------------------------------------------------------------
  energy-cutoff  :      600.00
  volume of cell :      652.79
      direct lattice vectors                 reciprocal lattice vectors
     4.061069866  0.000211905 -0.000111130     0.246240864  0.000035398  0.012223460
    -0.000618476  4.061440240  0.000697629    -0.000012547  0.246216189  0.010972537
    -1.964403372 -1.763874947 39.577894431     0.000000692 -0.000004340  0.025266471
  length of vectors
     4.061069873  4.061440347 39.665852607     0.246544067  0.246460562  0.025266471

VASP's OUTCAR for polymorph S1, relaxed in r2SCAN+D3(BJ)
  FREE ENERGIE OF THE ION-ELECTRON SYSTEM (eV)
  ---------------------------------------------------
  free  energy   TOTEN  =      -332.80360816 eV
  energy  without entropy=     -332.77207573  energy(sigma->0) =     -332.78784195
 Edisp (eV)   -2.67858
  in kB      -3.11213    -5.96440    -5.16877    -0.03502     0.01696     0.00146
  external pressure =       -4.75 kB  Pullay stress =        0.00 kB
 VOLUME and BASIS-vectors are now :
 -----------------------------------------------------------------------------
  energy-cutoff  :      600.00
  volume of cell :      548.99
      direct lattice vectors                 reciprocal lattice vectors
     2.935062430  0.000062143 -0.000120240     0.340708215 -0.000068597 -0.001011383
     0.001016865  5.041150819  0.000639193    -0.000004690  0.198368921 -0.011958860
     0.110593519  2.236870920 37.104301744     0.000001104 -0.000003418  0.026951256
  length of vectors
     2.935062433  5.041150962 37.171831141     0.340709723  0.198729070  0.026951256

VASP's OUTCAR for polymorph S1, relaxed in r2SCAN+D4
  FREE ENERGIE OF THE ION-ELECTRON SYSTEM (eV)
  ---------------------------------------------------
  free  energy   TOTEN  =      -332.29948674 eV
  energy  without entropy=     -332.26833117  energy(sigma->0) =     -332.28390895
  Edisp (eV):   -2.15161
  in kB      -2.78085    -5.72815    -5.14371    -0.02528     0.02442     0.02588
  external pressure =       -4.55 kB  Pullay stress =        0.00 kB
 VOLUME and BASIS-vectors are now :
 -----------------------------------------------------------------------------
  energy-cutoff  :      600.00
  volume of cell :      559.60
      direct lattice vectors                 reciprocal lattice vectors
     2.940200299 -0.000034171  0.000944447     0.340113241 -0.000056989 -0.001116808
     0.000853253  5.049122344  0.002202789     0.000006102  0.198059383 -0.011831721
     0.124157977  2.251902804 37.696227191    -0.000008522 -0.000011572  0.026528573
  length of vectors
     2.940200451  5.049122897 37.763633642     0.340115079  0.198412472  0.026528577

VASP's OUTCAR for polymorph S1, relaxed in r2SCAN+rVV10
  FREE ENERGIE OF THE ION-ELECTRON SYSTEM (eV)
  ---------------------------------------------------
  free  energy   TOTEN  =      -327.00307142 eV
  energy  without entropy=     -326.97207129  energy(sigma->0) =     -326.98757136
  in kB      -3.44042    -5.76995    -5.46542    -0.01196    -0.00068     0.01300
  external pressure =       -4.89 kB  Pullay stress =        0.00 kB
 VOLUME and BASIS-vectors are now :
 -----------------------------------------------------------------------------
  energy-cutoff  :      600.00
  volume of cell :      551.88
      direct lattice vectors                 reciprocal lattice vectors
     2.942811027  0.000141697  0.000064130     0.339811175 -0.000044053 -0.001016664
     0.000668762  5.047771835  0.004800986    -0.000009284  0.198118369 -0.011729767
     0.111445667  2.199764810 37.154427519    -0.000000585 -0.000025600  0.026916210
  length of vectors
     2.942811031  5.047774163 37.219657032     0.339812698  0.198465300  0.026916222

VASP's OUTCAR for polymorph S8, relaxed in r2SCAN+D3(BJ)
  FREE ENERGIE OF THE ION-ELECTRON SYSTEM (eV)
  ---------------------------------------------------
  free  energy   TOTEN  =      -332.57626318 eV
  energy  without entropy=     -332.54210473  energy(sigma->0) =     -332.55918395
 Edisp (eV)   -2.62415
  in kB      -4.37316    -4.66349    -4.79731    -0.02196     0.08021     0.00208
  external pressure =       -4.61 kB  Pullay stress =        0.00 kB
 VOLUME and BASIS-vectors are now :
 -----------------------------------------------------------------------------
  energy-cutoff  :      600.00
  volume of cell :      597.19
      direct lattice vectors                 reciprocal lattice vectors
     2.927433617  0.000251363 -0.000144914     0.341596575  0.000007350  0.008972322
    -0.000188921  5.044232733  0.003060446    -0.000016886  0.198244531  0.002759820
    -1.062220142 -0.563089581 40.441581173     0.000001225 -0.000015002  0.024726849
  length of vectors
     2.927433631  5.044233665 40.459447219     0.341714388  0.198263741  0.024726853

VASP's OUTCAR for polymorph S8, relaxed in r2SCAN+D4
  FREE ENERGIE OF THE ION-ELECTRON SYSTEM (eV)
  ---------------------------------------------------
  free  energy   TOTEN  =      -332.08315387 eV
  energy  without entropy=     -332.04886473  energy(sigma->0) =     -332.06600930
  Edisp (eV):   -2.11187
  in kB      -4.53891    -4.39811    -4.92914     0.01043     0.00731     0.01452
  external pressure =       -4.62 kB  Pullay stress =        0.00 kB
 VOLUME and BASIS-vectors are now :
 -----------------------------------------------------------------------------
  energy-cutoff  :      600.00
  volume of cell :      609.34
      direct lattice vectors                 reciprocal lattice vectors
     2.935219428 -0.000212574  0.000572903     0.340691793 -0.000018751 -0.009032019
     0.000165809  5.049266246 -0.004228092     0.000014771  0.198046740 -0.002194629
     1.089994720  0.455519683 41.114141505    -0.000004746  0.000020367  0.024322432
  length of vectors
     2.935219492  5.049268019 41.131110103     0.340811496  0.198058900  0.024322441

VASP's OUTCAR for polymorph S8, relaxed in r2SCAN+rVV10
  FREE ENERGIE OF THE ION-ELECTRON SYSTEM (eV)
  ---------------------------------------------------
  free  energy   TOTEN  =      -326.77036109 eV
  energy  without entropy=     -326.73604714  energy(sigma->0) =     -326.75320411
  in kB      -4.09501    -4.39866    -4.49841     0.01136    -0.10219     0.00813
  external pressure =       -4.33 kB  Pullay stress =        0.00 kB
 VOLUME and BASIS-vectors are now :
 -----------------------------------------------------------------------------
  energy-cutoff  :      600.00
  volume of cell :      601.70
      direct lattice vectors                 reciprocal lattice vectors
     2.933545700 -0.000116907 -0.000004774     0.340884397 -0.000001001 -0.008934773
    -0.000008080  5.053127653 -0.000874153     0.000007882  0.197896747 -0.002831056
     1.063911916  0.580639648 40.590892291     0.000000040  0.000004262  0.024636006
  length of vectors
     2.933545703  5.053127728 40.608984079     0.341001470  0.197916996  0.024636007

VASP's OUTCAR for polymorph S3, relaxed in r2SCAN+D3(BJ)
  FREE ENERGIE OF THE ION-ELECTRON SYSTEM (eV)
  ---------------------------------------------------
  free  energy   TOTEN  =      -332.78405242 eV
  energy  without entropy=     -332.75413080  energy(sigma->0) =     -332.76909161
 Edisp (eV)   -2.67953
  in kB      -4.91820    -4.75767    -4.81809    -0.00517    -0.01559    -0.03209
  external pressure =       -4.83 kB  Pullay stress =        0.00 kB
 VOLUME and BASIS-vectors are now :
 -----------------------------------------------------------------------------
  energy-cutoff  :      600.00
  volume of cell :      550.59
      direct lattice vectors                 reciprocal lattice vectors
     2.923992873 -0.000034842 -0.001543035     0.341996078 -0.000002885 -0.003827245
     0.000041977  5.042973388 -0.000050147     0.000002332  0.198295712 -0.000057826
     0.417854302  0.010883701 37.338736074     0.000014133  0.000000266  0.026781680
  length of vectors
     2.923993280  5.042973389 37.341075671     0.342017492  0.198295720  0.026781684

VASP's OUTCAR for polymorph S3, relaxed in r2SCAN+D4
  FREE ENERGIE OF THE ION-ELECTRON SYSTEM (eV)
  ---------------------------------------------------
  free  energy   TOTEN  =      -332.27634148 eV
  energy  without entropy=     -332.24604433  energy(sigma->0) =     -332.26119290
  Edisp (eV):   -2.15729
  in kB      -4.68664    -4.55594    -4.60229     0.00385    -0.01378    -0.02757
  external pressure =       -4.61 kB  Pullay stress =        0.00 kB
 VOLUME and BASIS-vectors are now :
 -----------------------------------------------------------------------------
  energy-cutoff  :      600.00
  volume of cell :      556.78
      direct lattice vectors                 reciprocal lattice vectors
     2.928906698 -0.000049094 -0.001386378     0.341422507 -0.000004391 -0.003846515
     0.000061865  5.051128768 -0.000275362     0.000003293  0.197975548 -0.000053754
     0.423998291  0.010211546 37.634723985     0.000012577  0.000001448  0.026571064
  length of vectors
     2.928907027  5.051128776 37.637113708     0.341444174  0.197975555  0.026571067

VASP's OUTCAR for polymorph S3, relaxed in r2SCAN+rVV10
  FREE ENERGIE OF THE ION-ELECTRON SYSTEM (eV)
  ---------------------------------------------------
  free  energy   TOTEN  =      -326.98200963 eV
  energy  without entropy=     -326.95206171  energy(sigma->0) =     -326.96703567
  in kB      -4.68908    -4.45901    -4.87256     0.02810     0.01453    -0.03698
  external pressure =       -4.67 kB  Pullay stress =        0.00 kB
 VOLUME and BASIS-vectors are now :
 -----------------------------------------------------------------------------
  energy-cutoff  :      600.00
  volume of cell :      552.91
      direct lattice vectors                 reciprocal lattice vectors
     2.929789624 -0.000209198 -0.001174128     0.341319723 -0.000010441 -0.004270182
     0.000150523  5.050591549 -0.000317502     0.000014094  0.197996602 -0.000109106
     0.467475788  0.020557096 37.365732155     0.000010725  0.000001682  0.026762354
  length of vectors
     2.929789866  5.050591561 37.368661947     0.341346434  0.197996632  0.026762356

VASP's OUTCAR for polymorph S6, relaxed in r2SCAN+D3(BJ)
  FREE ENERGIE OF THE ION-ELECTRON SYSTEM (eV)
  ---------------------------------------------------
  free  energy   TOTEN  =      -332.55746116 eV
  energy  without entropy=     -332.53438767  energy(sigma->0) =     -332.54592441
 Edisp (eV)   -2.64932
  in kB      -4.35594    -4.19466    -5.82006    -0.01714    -0.29498    -0.02551
  external pressure =       -4.79 kB  Pullay stress =        0.00 kB
 VOLUME and BASIS-vectors are now :
 -----------------------------------------------------------------------------
  energy-cutoff  :      600.00
  volume of cell :      559.04
      direct lattice vectors                 reciprocal lattice vectors
     2.966370211  0.000211466 -0.001012610     0.337116799  0.000035868  0.013073223
    -0.000520910  5.060133492 -0.000450673    -0.000010071  0.197624292  0.011768347
    -1.444093616 -2.217959461 37.244662170     0.000009165  0.000002392  0.026849983
  length of vectors
     2.966370391  5.060133539 37.338580727     0.337370192  0.197974379  0.026849985

VASP's OUTCAR for polymorph S6, relaxed in r2SCAN+D4
  FREE ENERGIE OF THE ION-ELECTRON SYSTEM (eV)
  ---------------------------------------------------
  free  energy   TOTEN  =      -332.06346002 eV
  energy  without entropy=     -332.04113781  energy(sigma->0) =     -332.05229891
  Edisp (eV):   -2.13275
  in kB      -4.66334    -4.40222    -5.55057     0.00483    -0.33921    -0.00729
  external pressure =       -4.87 kB  Pullay stress =        0.00 kB
 VOLUME and BASIS-vectors are now :
 -----------------------------------------------------------------------------
  energy-cutoff  :      600.00
  volume of cell :      570.19
      direct lattice vectors                 reciprocal lattice vectors
     2.972692029  0.000177179 -0.002751386     0.336407519  0.000034260  0.013068045
    -0.000581155  5.071782497  0.001663941    -0.000001100  0.197165563  0.011508222
    -1.468911385 -2.207475575 37.819617743     0.000024474 -0.000008672  0.026441748
  length of vectors
     2.972693307  5.071782804 37.912453565     0.336661245  0.197501135  0.026441761

VASP's OUTCAR for polymorph S6, relaxed in r2SCAN+rVV10
  FREE ENERGIE OF THE ION-ELECTRON SYSTEM (eV)
  ---------------------------------------------------
  free  energy   TOTEN  =      -326.75952144 eV
  energy  without entropy=     -326.73715995  energy(sigma->0) =     -326.74834069
  in kB      -4.48595    -2.95623    -4.72819     0.00877    -0.23909    -0.02883
  external pressure =       -4.06 kB  Pullay stress =        0.00 kB
 VOLUME and BASIS-vectors are now :
 -----------------------------------------------------------------------------
  energy-cutoff  :      600.00
  volume of cell :      561.69
      direct lattice vectors                 reciprocal lattice vectors
     2.974814060  0.000010188 -0.001296159     0.336161040  0.000022088  0.012797711
    -0.000893904  5.064035820  0.014740095     0.000004689  0.197435119  0.012312481
    -1.419070050 -2.324773035 37.279121702     0.000011686 -0.000078065  0.026820243
  length of vectors
     2.974814343  5.064057351 37.378486383     0.336404558  0.197818663  0.026820359

VASP's OUTCAR for polymorph S7, relaxed in r2SCAN+D3(BJ)
  FREE ENERGIE OF THE ION-ELECTRON SYSTEM (eV)
  ---------------------------------------------------
  free  energy   TOTEN  =      -332.64223746 eV
  energy  without entropy=     -332.60824449  energy(sigma->0) =     -332.62524097
 Edisp (eV)   -2.67084
  in kB      -4.49185    -4.88989    -4.84150     0.00028     0.02978     0.02470
  external pressure =       -4.74 kB  Pullay stress =        0.00 kB
 VOLUME and BASIS-vectors are now :
 -----------------------------------------------------------------------------
  energy-cutoff  :      600.00
  volume of cell :      554.40
      direct lattice vectors                 reciprocal lattice vectors
     2.924399988 -0.000038751  0.000531142     0.341949254  0.000044153  0.006789637
    -0.000679782  5.045487290  0.001425375     0.000001393  0.198194993  0.006792608
    -0.745875130 -1.287716227 37.573189472    -0.000004834 -0.000007519  0.026614369
  length of vectors
     2.924400037  5.045487537 37.602647645     0.342016657  0.198311358  0.026614370

VASP's OUTCAR for polymorph S7, relaxed in r2SCAN+D4
  FREE ENERGIE OF THE ION-ELECTRON SYSTEM (eV)
  ---------------------------------------------------
  free  energy   TOTEN  =      -332.13860832 eV
  energy  without entropy=     -332.10403248  energy(sigma->0) =     -332.12132040
  Edisp (eV):   -2.14910
  in kB      -4.38825    -4.83923    -4.94442     0.01011     0.03425     0.00645
  external pressure =       -4.72 kB  Pullay stress =        0.00 kB
 VOLUME and BASIS-vectors are now :
 -----------------------------------------------------------------------------
  energy-cutoff  :      600.00
  volume of cell :      562.51
      direct lattice vectors                 reciprocal lattice vectors
     2.930382506 -0.000041078  0.000324742     0.341251647  0.000044212  0.006601877
    -0.000673759  5.054021518  0.000980260     0.000002039  0.197860951  0.006628790
    -0.734617307 -1.272440567 37.980958285    -0.000002918 -0.000005107  0.026328755
  length of vectors
     2.930382524  5.054021658 38.009366739     0.341315505  0.197971960  0.026328756

VASP's OUTCAR for polymorph S7, relaxed in r2SCAN+rVV10
  FREE ENERGIE OF THE ION-ELECTRON SYSTEM (eV)
  ---------------------------------------------------
  free  energy   TOTEN  =      -326.84123629 eV
  energy  without entropy=     -326.80716297  energy(sigma->0) =     -326.82419963
  in kB      -4.26183    -4.67070    -4.99557     0.00459     0.05695     0.03641
  external pressure =       -4.64 kB  Pullay stress =        0.00 kB
 VOLUME and BASIS-vectors are now :
 -----------------------------------------------------------------------------
  energy-cutoff  :      600.00
  volume of cell :      557.00
      direct lattice vectors                 reciprocal lattice vectors
     2.930019996 -0.000004206  0.001076058     0.341291876  0.000040749  0.007413865
    -0.000631178  5.054147989  0.001276703    -0.000002213  0.197855567  0.006800453
    -0.816897069 -1.292776116 37.612368407    -0.000009764 -0.000006717  0.026586556
  length of vectors
     2.930020193  5.054148190 37.643443627     0.341372395  0.197972401  0.026586559

VASP's OUTCAR for polymorph S36, relaxed in r2SCAN+D3(BJ)
  FREE ENERGIE OF THE ION-ELECTRON SYSTEM (eV)
  ---------------------------------------------------
  free  energy   TOTEN  =      -332.36381631 eV
  energy  without entropy=     -332.34770879  energy(sigma->0) =     -332.35576255
 Edisp (eV)   -2.49838
  in kB      -2.31211    -2.33592    -5.89056    -0.03698     0.15360    -0.00702
  external pressure =       -3.51 kB  Pullay stress =        0.00 kB
 VOLUME and BASIS-vectors are now :
 -----------------------------------------------------------------------------
  energy-cutoff  :      600.00
  volume of cell :      639.99
      direct lattice vectors                 reciprocal lattice vectors
     4.053151888  0.000123788  0.001005268     0.246724496  0.000005343 -0.011795691
     0.000139953  4.053568918  0.004763580    -0.000005218  0.246707166 -0.009341517
     1.862400664  1.475083734 38.955560330    -0.000006366 -0.000030168  0.025671723
  length of vectors
     4.053152015  4.053571720 39.027939849     0.247006306  0.246883960  0.025671742

VASP's OUTCAR for polymorph S36, relaxed in r2SCAN+D4
  FREE ENERGIE OF THE ION-ELECTRON SYSTEM (eV)
  ---------------------------------------------------
  free  energy   TOTEN  =      -331.85381860 eV
  energy  without entropy=     -331.83809506  energy(sigma->0) =     -331.84595683
  Edisp (eV):   -1.96435
  in kB      -2.30160    -2.29336    -6.17909     0.00668    -0.00767    -0.06440
  external pressure =       -3.59 kB  Pullay stress =        0.00 kB
 VOLUME and BASIS-vectors are now :
 -----------------------------------------------------------------------------
  energy-cutoff  :      600.00
  volume of cell :      659.53
      direct lattice vectors                 reciprocal lattice vectors
     4.062126590 -0.000222493  0.004650296     0.246189881  0.000048464 -0.011709257
    -0.000206356  4.062116553  0.012474249     0.000024424  0.246206426 -0.009555031
     1.901044684  1.551253702 39.976330736    -0.000028646 -0.000076832  0.025019146
  length of vectors
     4.062129258  4.062135712 40.051558997     0.246468186  0.246391768  0.025019280

VASP's OUTCAR for polymorph S36, relaxed in r2SCAN+rVV10
  FREE ENERGIE OF THE ION-ELECTRON SYSTEM (eV)
  ---------------------------------------------------
  free  energy   TOTEN  =      -326.56756628 eV
  energy  without entropy=     -326.55135262  energy(sigma->0) =     -326.55945945
  in kB      -2.72716    -2.77715    -6.88222    -0.01234    -0.12906     0.01938
  external pressure =       -4.13 kB  Pullay stress =        0.00 kB
 VOLUME and BASIS-vectors are now :
 -----------------------------------------------------------------------------
  energy-cutoff  :      600.00
  volume of cell :      637.14
      direct lattice vectors                 reciprocal lattice vectors
     4.061262484  0.000113109 -0.000931257     0.246231553  0.000007823  0.011779407
    -0.000096973  4.062017465 -0.000670718    -0.000004772  0.246184588  0.009091707
    -1.847610854 -1.426385549 38.622593554     0.000005937  0.000004275  0.025892023
  length of vectors
     4.061262592  4.062017522 38.693061063     0.246513148  0.246352412  0.025892024

VASP's OUTCAR for polymorph S38, relaxed in r2SCAN+D3(BJ)
  FREE ENERGIE OF THE ION-ELECTRON SYSTEM (eV)
  ---------------------------------------------------
  free  energy   TOTEN  =      -332.65690333 eV
  energy  without entropy=     -332.63280987  energy(sigma->0) =     -332.64485660
 Edisp (eV)   -2.60882
  in kB      -4.83583    -4.32622    -4.67193     0.00553    -0.02181     0.01488
  external pressure =       -4.61 kB  Pullay stress =        0.00 kB
 VOLUME and BASIS-vectors are now :
 -----------------------------------------------------------------------------
  energy-cutoff  :      600.00
  volume of cell :      564.05
      direct lattice vectors                 reciprocal lattice vectors
     3.108239116 -0.001129156  0.000263315     0.321762174  0.104252008  0.014963018
    -1.552552191  4.791244727  0.003721546     0.000075439  0.208734897  0.004607395
    -1.490782637 -0.835566505 37.879185424    -0.000002244 -0.000021232  0.026399166
  length of vectors
     3.108239332  5.036512503 37.917717398     0.338560585  0.208785754  0.026399175

VASP's OUTCAR for polymorph S38, relaxed in r2SCAN+D4
  FREE ENERGIE OF THE ION-ELECTRON SYSTEM (eV)
  ---------------------------------------------------
  free  energy   TOTEN  =      -332.10153879 eV
  energy  without entropy=     -332.07746259  energy(sigma->0) =     -332.08950069
  Edisp (eV):   -2.03169
  in kB      -4.80026    -4.37957    -4.60146     0.00039     0.04085     0.01202
  external pressure =       -4.59 kB  Pullay stress =        0.00 kB
 VOLUME and BASIS-vectors are now :
 -----------------------------------------------------------------------------
  energy-cutoff  :      600.00
  volume of cell :      575.73
      direct lattice vectors                 reciprocal lattice vectors
     3.114728511 -0.001118714  0.000161866     0.321091898  0.104111821  0.014714742
    -1.555868797  4.798176103  0.002039580     0.000074634  0.208434847  0.004422643
    -1.500709830 -0.816949014 38.527336781    -0.000001353 -0.000011472  0.025955300
  length of vectors
     3.114728716  5.044127853 38.565207313     0.337869504  0.208481775  0.025955303

VASP's OUTCAR for polymorph S38, relaxed in r2SCAN+rVV10
  FREE ENERGIE OF THE ION-ELECTRON SYSTEM (eV)
  ---------------------------------------------------
  free  energy   TOTEN  =      -326.85308388 eV
  energy  without entropy=     -326.82861963  energy(sigma->0) =     -326.84085176
  in kB      -4.78934    -4.75389    -4.89155    -0.01049    -0.04300     0.00082
  external pressure =       -4.81 kB  Pullay stress =        0.00 kB
 VOLUME and BASIS-vectors are now :
 -----------------------------------------------------------------------------
  energy-cutoff  :      600.00
  volume of cell :      566.10
      direct lattice vectors                 reciprocal lattice vectors
     3.113945007 -0.000121430  0.000499412     0.321137698  0.104105880  0.015037793
    -1.556925117  4.803418095 -0.005101774     0.000007397  0.208192260  0.004498843
    -1.507181924 -0.817808566 37.848082329    -0.000004236  0.000026690  0.026421826
  length of vectors
     3.113945049  5.049442270 37.886907292     0.337925422  0.208240862  0.026421840

VASP's OUTCAR for polymorph S104, relaxed in r2SCAN+D3(BJ)
  FREE ENERGIE OF THE ION-ELECTRON SYSTEM (eV)
  ---------------------------------------------------
  free  energy   TOTEN  =      -332.63478288 eV
  energy  without entropy=     -332.58309408  energy(sigma->0) =     -332.60893848
 Edisp (eV)   -2.38654
  in kB      -5.00082    -4.89232    -3.99429    -0.08877     0.00118    -0.01392
  external pressure =       -4.63 kB  Pullay stress =        0.00 kB
 VOLUME and BASIS-vectors are now :
 -----------------------------------------------------------------------------
  energy-cutoff  :      600.00
  volume of cell :      581.00
      direct lattice vectors                 reciprocal lattice vectors
     4.906101200 -0.001149292 -0.000523815     0.203801224 -0.110924104 -0.005887037
     2.345675091  4.309748026 -0.000591553     0.000053536  0.232001944 -0.007605773
     1.283708833  0.900410873 27.474628837     0.000003887  0.000002880  0.036396940
  length of vectors
     4.906101363  4.906742303 27.519336436     0.232107202  0.232126588  0.036396940

VASP's OUTCAR for polymorph S104, relaxed in r2SCAN+D4
  FREE ENERGIE OF THE ION-ELECTRON SYSTEM (eV)
  ---------------------------------------------------
  free  energy   TOTEN  =      -332.21021513 eV
  energy  without entropy=     -332.15815572  energy(sigma->0) =     -332.18418543
  Edisp (eV):   -1.93917
  in kB      -4.32243    -4.26629    -3.71343    -0.03684     0.01295     0.02710
  external pressure =       -4.10 kB  Pullay stress =        0.00 kB
 VOLUME and BASIS-vectors are now :
 -----------------------------------------------------------------------------
  energy-cutoff  :      600.00
  volume of cell :      596.37
      direct lattice vectors                 reciprocal lattice vectors
     4.910937416 -0.004435876 -0.002965101     0.203523790 -0.110598146 -0.005667410
     2.345101549  4.315600311 -0.002371327     0.000204731  0.231602157 -0.007397697
     1.270718320  0.897206609 28.124312406     0.000021474  0.000007868  0.035555204
  length of vectors
     4.910940315  4.911610015 28.167297582     0.231702401  0.231720364  0.035555211

VASP's OUTCAR for polymorph S104, relaxed in r2SCAN+rVV10
  FREE ENERGIE OF THE ION-ELECTRON SYSTEM (eV)
  ---------------------------------------------------
  free  energy   TOTEN  =      -326.86944761 eV
  energy  without entropy=     -326.81776623  energy(sigma->0) =     -326.84360692
  in kB      -5.06013    -4.76230    -3.79636    -0.27621    -0.01505    -0.01413
  external pressure =       -4.54 kB  Pullay stress =        0.00 kB
 VOLUME and BASIS-vectors are now :
 -----------------------------------------------------------------------------
  energy-cutoff  :      600.00
  volume of cell :      582.76
      direct lattice vectors                 reciprocal lattice vectors
     4.913411649  0.020608329 -0.009509458     0.203974159 -0.109987778 -0.006063169
     2.332062849  4.325592138 -0.013476413    -0.000987455  0.231689349 -0.008101564
     1.337917665  0.966499192 27.476971087     0.000070109  0.000075569  0.036388041
  length of vectors
     4.913464070  4.914208592 27.526497860     0.231817883  0.231833054  0.036388187

VASP's OUTCAR for SiMo3, relaxed in r2SCAN+D3(BJ)
  FREE ENERGIE OF THE ION-ELECTRON SYSTEM (eV)
  ---------------------------------------------------
  free  energy   TOTEN  =      -183.95670262 eV
  energy  without entropy=     -183.93725696  energy(sigma->0) =     -183.94697979
 Edisp (eV)   -2.58146
  in kB      -0.97356    -0.97356    -0.97356    -0.00000    -0.00000     0.00000
  external pressure =       -0.97 kB  Pullay stress =        0.00 kB
 VOLUME and BASIS-vectors are now :
 -----------------------------------------------------------------------------
  energy-cutoff  :      600.00
  volume of cell :      114.66
      direct lattice vectors                 reciprocal lattice vectors
     4.858198000  0.000000000  0.000000000     0.205837638  0.000000000  0.000000000
     0.000000000  4.858198000  0.000000000     0.000000000  0.205837638  0.000000000
     0.000000000  0.000000000  4.858198000     0.000000000  0.000000000  0.205837638
  length of vectors
     4.858198000  4.858198000  4.858198000     0.205837638  0.205837638  0.205837638

VASP's OUTCAR for SiMo3, relaxed in r2SCAN+D4
  FREE ENERGIE OF THE ION-ELECTRON SYSTEM (eV)
  ---------------------------------------------------
  free  energy   TOTEN  =      -183.00131499 eV
  energy  without entropy=     -182.98123272  energy(sigma->0) =     -182.99127385
  Edisp (eV):   -1.61129
  in kB      -1.26500    -1.26500    -1.26500     0.00000     0.00000    -0.00000
  external pressure =       -1.27 kB  Pullay stress =        0.00 kB
 VOLUME and BASIS-vectors are now :
 -----------------------------------------------------------------------------
  energy-cutoff  :      600.00
  volume of cell :      115.39
      direct lattice vectors                 reciprocal lattice vectors
     4.868502000  0.000000000  0.000000000     0.205401990  0.000000000  0.000000000
     0.000000000  4.868502000  0.000000000     0.000000000  0.205401990  0.000000000
     0.000000000  0.000000000  4.868502000     0.000000000  0.000000000  0.205401990
  length of vectors
     4.868502000  4.868502000  4.868502000     0.205401990  0.205401990  0.205401990

VASP's OUTCAR for SiMo3, relaxed in r2SCAN+rVV10
  FREE ENERGIE OF THE ION-ELECTRON SYSTEM (eV)
  ---------------------------------------------------
  free  energy   TOTEN  =      -179.97919503 eV
  energy  without entropy=     -179.95892052  energy(sigma->0) =     -179.96905777
  in kB      -1.47177    -1.47177    -1.47177     0.00000    -0.00000    -0.00000
  external pressure =       -1.47 kB  Pullay stress =        0.00 kB
 VOLUME and BASIS-vectors are now :
 -----------------------------------------------------------------------------
  energy-cutoff  :      600.00
  volume of cell :      115.65
      direct lattice vectors                 reciprocal lattice vectors
     4.872022000  0.000000000  0.000000000     0.205253589  0.000000000  0.000000000
     0.000000000  4.872022000  0.000000000     0.000000000  0.205253589  0.000000000
     0.000000000  0.000000000  4.872022000     0.000000000  0.000000000  0.205253589
  length of vectors
     4.872022000  4.872022000  4.872022000     0.205253589  0.205253589  0.205253589

VASP's OUTCAR for H, relaxed in r2SCAN+D3(BJ)
  FREE ENERGIE OF THE ION-ELECTRON SYSTEM (eV)
  ---------------------------------------------------
  free  energy   TOTEN  =       -13.84309682 eV
  energy  without entropy=      -13.84309682  energy(sigma->0) =      -13.84309682
 Edisp (eV)   -0.03434
  in kB      -3.87181    -3.90763    -3.83338     0.00000     0.00000     0.00000
  external pressure =       -3.87 kB  Pullay stress =        0.00 kB
 VOLUME and BASIS-vectors are now :
 -----------------------------------------------------------------------------
  energy-cutoff  :      600.00
  volume of cell :       52.77
      direct lattice vectors                 reciprocal lattice vectors
     2.400668609 -2.324246859  0.000000000     0.208275311 -0.215123449  0.000000000
     2.400668609  2.324246859  0.000000000     0.208275311  0.215123449 -0.000000000
     0.000000000  0.000000000  4.728548628    -0.000000000  0.000000000  0.211481382
  length of vectors
     3.341456753  3.341456753  4.728548628     0.299427292  0.299427292  0.211481382

VASP's OUTCAR for H, relaxed in r2SCAN+D4
  FREE ENERGIE OF THE ION-ELECTRON SYSTEM (eV)
  ---------------------------------------------------
  free  energy   TOTEN  =       -13.83812781 eV
  energy  without entropy=      -13.83812781  energy(sigma->0) =      -13.83812781
  Edisp (eV):   -0.02804
  in kB      -3.74163    -3.75401    -3.69549     0.00000     0.00000     0.00000
  external pressure =       -3.73 kB  Pullay stress =        0.00 kB
 VOLUME and BASIS-vectors are now :
 -----------------------------------------------------------------------------
  energy-cutoff  :      600.00
  volume of cell :       56.98
      direct lattice vectors                 reciprocal lattice vectors
     2.461012545 -2.375045408  0.000000000     0.203168408 -0.210522291  0.000000000
     2.461012545  2.375045408  0.000000000     0.203168408  0.210522291 -0.000000000
     0.000000000  0.000000000  4.874611713    -0.000000000  0.000000000  0.205144545
  length of vectors
     3.420149622  3.420149622  4.874611713     0.292569713  0.292569713  0.205144545

VASP's OUTCAR for H, relaxed in r2SCAN+rVV10
  FREE ENERGIE OF THE ION-ELECTRON SYSTEM (eV)
  ---------------------------------------------------
  free  energy   TOTEN  =       -13.65728164 eV
  energy  without entropy=      -13.65728164  energy(sigma->0) =      -13.65728164
  in kB      -3.81744    -3.76418    -3.68070     0.00000     0.00000     0.00000
  external pressure =       -3.75 kB  Pullay stress =        0.00 kB
 VOLUME and BASIS-vectors are now :
 -----------------------------------------------------------------------------
  energy-cutoff  :      600.00
  volume of cell :       47.97
      direct lattice vectors                 reciprocal lattice vectors
     2.322469566 -2.257932983 -0.000000000     0.215288074 -0.221441470  0.000000000
     2.322469566  2.257932983 -0.000000000     0.215288074  0.221441470 -0.000000000
     0.000000000  0.000000000  4.573876262     0.000000000  0.000000000  0.218632937
  length of vectors
     3.239155174  3.239155174  4.573876262     0.308845074  0.308845074  0.218632937

VASP's OUTCAR for H2 gas, relaxed in r2SCAN+D3(BJ)
  FREE ENERGIE OF THE ION-ELECTRON SYSTEM (eV)
  ---------------------------------------------------
  free  energy   TOTEN  =        -6.90710176 eV
  energy  without entropy=       -6.90710176  energy(sigma->0) =       -6.90710176
 Edisp (eV)   -0.00060
  in kB      -0.06120    -0.06067    -0.05795     0.00000     0.00003     0.00007
  external pressure =       -0.06 kB  Pullay stress =        0.00 kB
 VOLUME and BASIS-vectors are now :
 -----------------------------------------------------------------------------
  energy-cutoff  :      600.00
  volume of cell :     1541.11
      direct lattice vectors                 reciprocal lattice vectors
    11.018440000  0.000000000  0.000000000     0.090756949 -0.000000000 -0.000000000
     0.000000000 11.334060000  0.000000000    -0.000000000  0.088229637 -0.000000000
     0.000000000  0.000000000 12.340380000     0.000000000 -0.000000000  0.081034782
  length of vectors
    11.018440000 11.334060000 12.340380000     0.090756949  0.088229637  0.081034782

VASP's OUTCAR for H2 gas, relaxed in r2SCAN+D4
  FREE ENERGIE OF THE ION-ELECTRON SYSTEM (eV)
  ---------------------------------------------------
  free  energy   TOTEN  =        -6.90701610 eV
  energy  without entropy=       -6.90701610  energy(sigma->0) =       -6.90701610
  Edisp (eV):   -0.00051
  in kB      -0.06120    -0.06067    -0.05812     0.00000     0.00004     0.00007
  external pressure =       -0.06 kB  Pullay stress =        0.00 kB
 VOLUME and BASIS-vectors are now :
 -----------------------------------------------------------------------------
  energy-cutoff  :      600.00
  volume of cell :     1541.11
      direct lattice vectors                 reciprocal lattice vectors
    11.018440000  0.000000000  0.000000000     0.090756949 -0.000000000 -0.000000000
     0.000000000 11.334060000  0.000000000    -0.000000000  0.088229637 -0.000000000
     0.000000000  0.000000000 12.340380000     0.000000000 -0.000000000  0.081034782
  length of vectors
    11.018440000 11.334060000 12.340380000     0.090756949  0.088229637  0.081034782

VASP's OUTCAR for H2 gas, relaxed in r2SCAN+rVV10
  FREE ENERGIE OF THE ION-ELECTRON SYSTEM (eV)
  ---------------------------------------------------
  free  energy   TOTEN  =        -6.81662067 eV
  energy  without entropy=       -6.81662067  energy(sigma->0) =       -6.81662067
  in kB      -0.06125    -0.06071    -0.05633    -0.00000    -0.00005     0.00012
  external pressure =       -0.06 kB  Pullay stress =        0.00 kB
 VOLUME and BASIS-vectors are now :
 -----------------------------------------------------------------------------
  energy-cutoff  :      600.00
  volume of cell :     1541.11
      direct lattice vectors                 reciprocal lattice vectors
    11.018440000  0.000000000 -0.000000000     0.090756949 -0.000000000 -0.000000000
     0.000000000 11.334060000  0.000000000    -0.000000000  0.088229637 -0.000000000
     0.000000000  0.000000000 12.340380000     0.000000000 -0.000000000  0.081034782
  length of vectors
    11.018440000 11.334060000 12.340380000     0.090756949  0.088229637  0.081034782
